# Excerpts of the magnetic runs: ErCrInO5 (part 2 of 2)

These runs are our DFT code's, and start from VASP's structure. Unless another functional is named they are based on r²SCAN, with a Hubbard U where the polymorph has one.

The nominal charges in ErCrInO5 are Er +3, Cr +6, In +1 and O -2.

The routes to the ground state at that U, polymorph F3. Each is named for its start, which the run is free to leave. The fillings tried have the nominal charge's count of electrons, or one within an electron of it. Where none of them beat the state that the search began with, an element's lowest filling is that state's
route                          E (eV)         gap (eV)  moments (μB)
lowest of all                  -191552.66598  0.0       Cr -1.33,+1.50,-1.50,-1.80,-1.81,+1.50,-1.50,+1.32 Er +2.97,+2.97,+2.97,+2.96,+2.97,+2.96,+2.97,+2.97
each element's lowest filling  -191551.28136  0.0       Cr +0.66,+0.07,+1.53,+1.83,+1.83,+1.53,+0.07,+0.66 Er +2.97,+2.98,+2.97,+2.96,+2.97,+2.96,+2.97,+2.98
Our code's search              -191552.66598  0.0       Cr -1.33,+1.50,-1.50,-1.80,-1.81,+1.50,-1.50,+1.32 Er +2.97,+2.97,+2.97,+2.96,+2.97,+2.96,+2.97,+2.97
U-ramping                      not converged            none

Unlike fillings after relaxation of the cell and atoms in r²SCAN+U+D4, polymorph F3. The spin orders are calculated on filling 2
state      atoms  volume (Å³ an atom)  space group  E (eV)         gap (eV)  moments (μB)
filling 1  64     12.038               P-1          -191560.39942  0.128     Cr -1.62,-0.02,+1.65,+1.66,+1.66,+1.65,-0.02,+1.62 Er +2.97,+2.97,+2.97,+2.97,+2.97,+2.97,+2.97,+2.97
filling 2  64     12.044               P-1          -191560.9747   0.125     Cr -1.62,-1.61,+1.60,+1.66,+1.65,+1.65,-0.02,+1.62 Er +2.97,+2.97,+2.97,+2.97,+2.97,+2.97,+2.97,+2.97

The same in HSE06+D4, polymorph F3
state      E (eV)         gap (eV)  moments (μB)
filling 2  -191278.28296  1.886     Cr -1.67,-1.65,+1.64,+1.67,+1.67,+1.64,-1.63,+1.66 Er +2.97,+2.97,+2.97,+2.96,+2.96,+2.96,+2.97,+2.97
filling 1  -191278.31238  1.882     Cr -1.67,-1.63,+1.64,+1.67,+1.67,+1.67,+1.65,+1.67 Er +2.97,+2.97,+2.97,+2.96,+2.97,+2.96,+2.97,+2.97

The primitive cell to which the supercells and wavevectors below refer, and its spins, polymorph F3
a =   5.8907   0.0220   0.0235  (Å; length 5.891)
b =   0.0192   7.7228  -0.0066  (Å; length 7.723)
c =  -0.0236  -0.0934  16.9438  (Å; length 16.944)
element  fractional position   moment (μB)
Er       0.4955 0.1630 0.5728  +2.97
Er       0.4992 0.6055 0.6718  +2.97
Er       0.5044 0.8759 0.9131  +2.97
Er       0.5043 0.3040 0.8215  +2.97
Er       0.4965 0.1243 0.0867  +2.97
Er       0.4960 0.6962 0.1784  +2.97
Er       0.5057 0.8380 0.4266  +2.97
Er       0.5020 0.3951 0.3281  +2.97







No Monte Carlo for polymorph F3, as the fit doesn't determine the couplings: it misses an order that is left out by over two fifths of the rms energy
range of the orders' energies, a spin, over k_B (K): 3.74e+03

The lowest order after its own relaxation in r²SCAN+U+D4, polymorph F3
state         atoms  volume (Å³ an atom)  space group  E (eV)         gap (eV)  moments (μB)
lowest order  64     12.054               P-1          -191561.63624  0.0       Cr +1.61,+1.63,+1.64,+1.71,+1.72,+1.64,+1.63,+1.61 Er +2.97,-2.97,-2.97,+2.97,-2.97,+2.97,-2.97,-2.97



Our DFT code, the run with spin–orbit coupling, polymorph F3. Fully relativistic potentials give this energy a zero of its own.
  R²SCAN+U gives a shell that isn't half full too little orbital moment, in an f shell by several times, so its orbital and total
  moments here are unreliable
Magnetization: |M| = 10.0931 μB,  M = (+10.0931, -0.0015, +0.0004) μB
E sigma→0 (E₀):  -191293.661290 eV
--- Hubbard shell moments (per corrected site; Tr N in electrons; μ in μ_B) ---
  shell 0 (Er): Tr N=10.9977  μ_S=(+2.9037, +0.0000, -0.0000)  μ_L=(+0.9736, +0.0001, -0.0005)  μ=(+3.8773, +0.0001, -0.0005)
  shell 1 (Er): Tr N=10.9922  μ_S=(-2.9086, -0.0000, +0.0001)  μ_L=(-0.9759, -0.0012, +0.0011)  μ=(-3.8845, -0.0012, +0.0012)
  shell 2 (Er): Tr N=10.9939  μ_S=(-2.9068, +0.0002, +0.0003)  μ_L=(-0.9743, +0.0036, +0.0009)  μ=(-3.8811, +0.0038, +0.0012)
  shell 3 (Er): Tr N=10.9989  μ_S=(+2.9027, -0.0000, +0.0001)  μ_L=(+0.9699, -0.0002, +0.0011)  μ=(+3.8726, -0.0002, +0.0011)
  shell 4 (Er): Tr N=10.9951  μ_S=(-2.9058, -0.0002, -0.0002)  μ_L=(-0.9735, -0.0032, -0.0008)  μ=(-3.8792, -0.0034, -0.0010)
  (the other shells' lines are left out)

On the structure relaxed in HSE06+D4, polymorph F3 (64 atoms, P-1, 11.947 Å³ an atom). The gaps are between the points of a coarse k-mesh, and so are upper limits
method and order          E (eV)         gap (eV)  net moment (μB)  moments (μB)
HSE06+D4, lowest order    -191278.45693  1.723     10.0             Cr +1.66,+1.64,+1.64,+1.65,+1.65,+1.64,+1.64,+1.66 Er +2.97,-2.97,-2.96,+2.96,-2.96,+2.96,-2.96,-2.97
HSE06+D4, parallel spins  -191278.43961  1.702     40.0             Cr +1.66,+1.64,+1.64,+1.65,+1.65,+1.64,+1.64,+1.66 Er +2.97,+2.97,+2.97,+2.96,+2.97,+2.96,+2.97,+2.97
before its relaxations r²SCAN+U gave this order next to no gap, so these gaps come from the relaxations, from the exact exchange or from the coarse mesh


Starting structure, polymorph S442, as r²SCAN+rVV10 relaxed it
atoms  volume (Å³ an atom)
32     11.787

Our DFT code, linear response in r²SCAN+U, polymorph S442, in a first state, with U in = Cr 4.0 eV, Er 4.0 eV, cell repeated 2×1×1
Crystal: 64 atoms, lattice volume = 754.338 Å³
Cr (atom 20 and its equivalents): n₀ = 4.1693, χ₀ = -0.3766 eV⁻¹, χ = -0.1266 eV⁻¹, U = 5.210 eV
Cr (atom 21 and its equivalents): n₀ = 4.1622, χ₀ = -0.4916 eV⁻¹, χ = -0.1365 eV⁻¹, U = 5.267 eV
Cr (atom 22 and its equivalents): n₀ = 4.1622, χ₀ = -0.4916 eV⁻¹, χ = -0.1365 eV⁻¹, U = 5.267 eV
Cr (atom 23 and its equivalents): n₀ = 4.1693, χ₀ = -0.3766 eV⁻¹, χ = -0.1266 eV⁻¹, U = 5.210 eV
Er (atom 28 and its equivalents): n₀ = 11.0004, χ₀ = -0.0129 eV⁻¹, χ = -0.0128 eV⁻¹, U = 0.711 eV
Er (atom 29 and its equivalents): n₀ = 10.9997, χ₀ = -0.0129 eV⁻¹, χ = -0.0128 eV⁻¹, U = 0.670 eV
Er (atom 30 and its equivalents): n₀ = 10.9997, χ₀ = -0.0129 eV⁻¹, χ = -0.0128 eV⁻¹, U = 0.670 eV
Er (atom 31 and its equivalents): n₀ = 11.0004, χ₀ = -0.0129 eV⁻¹, χ = -0.0128 eV⁻¹, U = 0.711 eV

Our DFT code, linear response in r²SCAN+U, polymorph S442, in the lowest state of the search below, with U in = Cr 5.24 eV, Er 4.0 eV, cell repeated 2×1×1
Crystal: 64 atoms, lattice volume = 754.338 Å³
Cr (atom 20 and its equivalents): n₀ = 4.1452, χ₀ = -0.2915 eV⁻¹, χ = -0.1200 eV⁻¹, U = 4.888 eV
Cr (atom 21 and its equivalents): n₀ = 4.1328, χ₀ = -0.4338 eV⁻¹, χ = -0.1339 eV⁻¹, U = 5.158 eV
Cr (atom 22 and its equivalents): n₀ = 4.1328, χ₀ = -0.4338 eV⁻¹, χ = -0.1339 eV⁻¹, U = 5.158 eV
Cr (atom 23 and its equivalents): n₀ = 4.1452, χ₀ = -0.2915 eV⁻¹, χ = -0.1200 eV⁻¹, U = 4.888 eV
Er (atom 28 and its equivalents): n₀ = 11.0004, χ₀ = -0.0129 eV⁻¹, χ = -0.0128 eV⁻¹, U = 0.731 eV
Er (atom 29 and its equivalents): n₀ = 10.9994, χ₀ = -0.0130 eV⁻¹, χ = -0.0128 eV⁻¹, U = 0.700 eV
Er (atom 30 and its equivalents): n₀ = 10.9994, χ₀ = -0.0130 eV⁻¹, χ = -0.0128 eV⁻¹, U = 0.699 eV
Er (atom 31 and its equivalents): n₀ = 11.0004, χ₀ = -0.0129 eV⁻¹, χ = -0.0128 eV⁻¹, U = 0.731 eV

U by element, polymorph S442. The U used comes from the state before the last search, as the mean over that element's sites, and the last column is how far it moves when recalculated in that search's lowest state
element  U used (eV)  from                           change (eV)
Cr       5.24         linear response                -0.22
Er       4.0          not calculated: a trial value  no usable value

Occupation-matrix control in r²SCAN+U, polymorph S442, Cr with 0 electrons: 1 of 1 starts converged (the shell has 1 high-spin filling), and the lowest 1 are listed. Heights are counted from the state that the search began with, which lies below them all
start           above lowest (eV an ion)  gap (eV)  moments (μB)
↑ none, ↓ none  0.1523                    0.10      O |m| 0.03 to 0.17 Cr |m| 1.57 to 2.21 Er |m| 2.96 to 2.97

Occupation-matrix control in r²SCAN+U, polymorph S442, Er with 11 electrons: 63 of 63 starts converged, and the lowest 40 end within 1 meV an ion of each other.
  
above lowest (eV an ion)  gap (eV)  moments (μB)
0.0000                    0.12      O |m| 0.02 to 0.38 Cr |m| 1.61 to 2.26 Er |m| 2.96 to 2.97

U-ramping in r²SCAN+U, polymorph S442
share of U  E (eV)        gap (eV)
0           -95778.12618  0.239
0.1         -95776.28739  0.27
0.2         -95774.47688  0.291
0.4         -95770.94701  0.27
0.6         -95767.55087  0.21
0.8         -95764.30806  0.154
1           -95761.22567  0.12

The routes to the ground state at that U, polymorph S442. Each is named for its start, which the run is free to leave. The fillings tried have the nominal charge's count of electrons, or one within an electron of it. Where none of them beat the state that the search began with, an element's lowest filling is that state's
route                          E (eV)        gap (eV)  moments (μB)
lowest of all                  -95761.24559  0.118     O |m| 0.02 to 0.38 Cr +2.26,+1.61,+1.61,+2.26 Er +2.96,+2.97,+2.97,+2.96
each element's lowest filling  -95761.24558  0.118     O |m| 0.02 to 0.38 Cr +2.26,+1.61,+1.61,+2.26 Er +2.96,+2.97,+2.97,+2.96
Our code's search              -95761.23761  0.118     O |m| 0.02 to 0.38 Cr +2.26,+1.61,+1.61,+2.26 Er +2.96,+2.97,+2.97,+2.96
U-ramping                      -95761.22567  0.12      O |m| 0.02 to 0.38 Cr +2.26,+1.61,+1.61,+2.26 Er +2.97,+2.97,+2.97,+2.97

Unlike fillings after relaxation of the cell and atoms in r²SCAN+U+D4, polymorph S442. The spin orders are calculated on filling 1
state      atoms  volume (Å³ an atom)  space group  E (eV)        gap (eV)  moments (μB)
filling 1  32     12.082               P-1          -95764.80463  0.187     O |m| 0.02 to 0.47 Cr +2.39,+1.66,+1.66,+2.39 Er +2.97,+2.97,+2.97,+2.97
filling 2  32     12.086               P-1          -95764.74642  0.103     O |m| 0.02 to 0.48 Cr +2.41,+1.66,+1.66,+2.41 Er +2.97,+2.97,+2.97,+2.97

The same in HSE06+D4, polymorph S442
state      E (eV)        gap (eV)  moments (μB)
filling 1  -95638.41951  1.051     O |m| 0.00 to 0.39 Cr +2.26,+1.34,+1.34,+2.26 Er +2.97,+2.97,+2.97,+2.97
filling 2  -95638.38158  1.11      O |m| 0.00 to 0.38 Cr +2.29,+1.31,+1.31,+2.29 Er +2.97,+2.97,+2.97,+2.97

The primitive cell to which the supercells and wavevectors below refer, and its spins, polymorph S442
a =   6.3589   0.0063   0.0010  (Å; length 6.359)
b =   0.0479   7.0580   0.0014  (Å; length 7.058)
c =   0.1444   3.4831   8.6148  (Å; length 9.293)
element  fractional position   moment (μB)
Cr       0.0617 0.1993 0.3488  +2.39
Cr       0.9264 0.2812 0.6780  +1.66
Cr       0.0740 0.7196 0.3215  +1.66
Cr       0.9387 0.8014 0.6507  +2.39
Er       0.2663 0.1468 0.9734  +2.97
Er       0.7489 0.3661 0.0295  +2.97
Er       0.2515 0.6347 0.9700  +2.97
Er       0.7342 0.8540 0.0262  +2.97

Collinear spin orders in r²SCAN+U, polymorph S442, with the occupation matrices held (which in tests changed such energies by up to about a third): the lowest 14 of 46, each against parallel spins in its own supercell (rows of the matrix on the primitive cell)
supercell    spins             above parallel (meV a primitive cell)  gap (eV)
100/010/002  uuuuuuuudddddddd  2.474                                  0.22
100/010/001  uuuuuddu          3.456                                  0.03
100/010/001  uuuuduud          4.094                                  0.04
100/010/001  uuuuuddd          5.670                                  0.04
100/010/002  ddddudduuuuuduud  7.230                                  0.21
100/010/001  uuuudddd          8.360                                  0.05
100/010/002  dddduuuuuuuuudud  10.098                                 0.18
101/010/002  dudududuudududud  11.180                                 0.17
101/010/002  duduudduududduud  15.796                                 0.17
101/010/002  duduuuuuududuuuu  16.327                                 0.15
101/010/002  ududuudududuudud  19.738                                 0.17
101/010/002  ududdudududuudud  21.216                                 0.18
100/010/001  ududdudu          67.282                                 0.14
101/010/002  dddduuuuuuuudddd  68.858                                 0.19

The order that is called the lowest from here on, polymorph S442
uuuuuuuu in 100/010/001

Heisenberg fit, E = −Σ J s·s′ over pairs of unit spins within 7.0 Å, polymorph S442: 46 orders, rms energy 257.033 meV, rms miss of an order that is left out 22.605 meV
pair   distance (Å)  pairs a cell  J (meV)         error (meV)
Cr–Cr  3.23–3.42     3             17.049          1.258
Cr–Cr  3.49–3.59     4             48.748          0.730
Cr–Cr  3.70–3.70     1             -5.255          3.002
Cr–Cr  5.89–5.95     2             -2.087          1.448
Cr–Cr  6.10–6.12     5             -2.902          0.852
Cr–Cr  6.34–6.52     9             0.483           0.423
Cr–Er  3.36–3.42     4             0.861           0.866
Cr–Er  3.69–3.89     8             0.479           0.541
Cr–Er  4.82–5.00     10            0.352           0.431
Cr–Er  5.13–5.13     2             not determined
Cr–Er  5.79–5.95     6             not determined
Cr–Er  6.03–6.18     16            not determined
Cr–Er  6.24–6.41     14            not determined
Er–Er  3.43–3.63     8             not determined
Er–Er  3.66–3.74     3             not determined
Er–Er  3.91–3.91     1             not determined
Er–Er  6.01–6.17     4             not determined
Er–Er  6.24–6.36     8             not determined

Our DFT code, HSE06, polymorph S442, the lowest order, run in supercell 100/010/002
Crystal: 64 atoms, lattice volume = 773.217 Å³
Magnetization: 40.0000 μB (336.0000 up, 296.0000 down)
Absolute magnetization: 45.7728 μB (∫|ρ↑−ρ↓|, with the PAW one-centre terms)
E sigma→0 (E₀):  -191262.012345 eV

Our DFT code, HSE06, polymorph S442, a rival (uuuuuuuudddddddd in 100/010/002), run in supercell 100/010/002
Crystal: 64 atoms, lattice volume = 773.217 Å³
Magnetization: 0.0000 μB (316.0000 up, 316.0000 down)
Absolute magnetization: 45.7456 μB (∫|ρ↑−ρ↓|, with the PAW one-centre terms)
E sigma→0 (E₀):  -191262.022520 eV

That rival above the lowest order, polymorph S442. It is the closest among the orders that fit one supercell with the lowest, kept their moments before the hybrid and differ from it in the fitted pairs' alignments. The hybrid's difference is rounded to a hundredth of a meV
functional  meV a primitive cell
r²SCAN+U    2.474
HSE06       -5.090

Classical Monte Carlo on the fitted couplings, without anisotropy, polymorph S442. Those that aren't determined keep the damped fit's own values. The order parameter m is the root of the spins' share in their strongest wavevector, and the other columns are the largest cell's. χ is from the net moment's mean square with nothing subtracted, so in a cell with a net moment it grows with the cell
T (K)  m, 512 spins  m, 1152 spins  m, 3072 spins  C (k_B a spin)  χ (μB/T a spin)  net moment / saturation  wavevector
50     0.634         0.631          0.627          0.61            0.0389           0.020                    0 0 0.5
65.7   0.605         0.603          0.598          0.55            0.0309           0.020                    0 0 0.5
81.2   0.570         0.572          0.565          0.54            0.0304           0.022                    0 0 0.5
108    0.522         0.495          0.516          0.75            0.022            0.022                    0 0 0.5
143    0.401         0.401          0.423          0.60            0.0221           0.025                    0 0 0.5
177    0.336         0.302          0.274          0.64            0.027            0.031                    0 0 0.5
235    0.290         0.210          0.143          0.79            0.0162           0.028                    0.125 0 0.5
300    0.252         0.175          0.115          0.49            0.0115           0.026                    0.125 0 0.5
385    0.231         0.162          0.104          0.32            0.00651          0.022                    0.125 0 0.667

Peaks in that Monte Carlo, polymorph S442
spins  peak of m's variance (K)  maximum of smoothed C (K)  its height (k_B a spin)
512    149.81                    2                          1.08
1152   152.64                    2                          1.23
3072   165.18                    2 (the coldest run)        1.31
peak of m's variance for 8 sets of couplings drawn from the fit's errors, each cooled through half as many temperatures, 512 spins (K): 173.76, 164.75, 115.96, 128.21, 57.74, 153.5, 157.88, 76.29
their standard deviation (K): 42.66
m at the lowest temperature (2 K), from the smallest cell to the largest: 0.868, 0.865, 0.860
the largest cell's strongest wavevector at the 46 temperatures below the peak: 0 0 0.5 at 46
its highest m there: 0.860

The lowest order after its own relaxation in r²SCAN+U+D4, polymorph S442
state         atoms  volume (Å³ an atom)  space group  E (eV)        gap (eV)  moments (μB)
lowest order  32     12.088               P-1          -95764.76162  0.107     O |m| 0.02 to 0.48 Cr +2.41,+1.66,+1.66,+2.41 Er +2.97,+2.97,+2.97,+2.97



Our DFT code, the run with spin–orbit coupling, polymorph S442. Fully relativistic potentials give this energy a zero of its own.
  R²SCAN+U gives a shell that isn't half full too little orbital moment, in an f shell by several times, so its orbital and total
  moments here are unreliable
Magnetization: |M| = 19.8007 μB,  M = (+19.8007, -0.0001, +0.0015) μB
E sigma→0 (E₀):  -95630.563704 eV
--- Hubbard shell moments (per corrected site; Tr N in electrons; μ in μ_B) ---
  shell 0 (Cr): Tr N=4.1195  μ_S=(+2.8866, -0.0002, -0.0001)  μ_L=(-0.0372, +0.0004, -0.0010)  μ=(+2.8495, +0.0002, -0.0011)
  shell 1 (Cr): Tr N=4.1190  μ_S=(+2.1211, +0.0005, -0.0000)  μ_L=(-0.0190, +0.0014, +0.0011)  μ=(+2.1021, +0.0018, +0.0010)
  shell 2 (Cr): Tr N=4.1194  μ_S=(+2.1194, +0.0001, +0.0002)  μ_L=(-0.0190, +0.0015, +0.0010)  μ=(+2.1004, +0.0016, +0.0012)
  shell 3 (Cr): Tr N=4.1193  μ_S=(+2.8871, -0.0002, -0.0001)  μ_L=(-0.0371, +0.0004, -0.0010)  μ=(+2.8499, +0.0002, -0.0011)
  shell 4 (Er): Tr N=10.9997  μ_S=(+2.9023, +0.0002, +0.0002)  μ_L=(+0.9808, +0.0012, -0.0007)  μ=(+3.8831, +0.0014, -0.0004)
  (the other shells' lines are left out)

Our DFT code, high-frequency dielectric response in HSE06, polymorph S442
The run left the spins that it started with, so it sets no share of exact exchange, and the final method is HSE06+D4.

On the structure relaxed in HSE06+D4, polymorph S442 (32 atoms, P-1, 11.798 Å³ an atom). The gaps are between the points of a coarse k-mesh, and so are upper limits
method and order        E (eV)        gap (eV)  net moment (μB)  moments (μB)
HSE06+D4, lowest order  -95639.03546  1.926     20.0             O |m| 0.00 to 0.13 Cr +2.34,+0.90,+0.90,+2.34 Er +2.96,+2.97,+2.97,+2.96
before this relaxation a finer mesh gave this order a much smaller gap or none, so these gaps may come from the mesh

The lowest order's own cell after that relaxation, and its moments over 0.3 μB, polymorph S442
a =   6.3309   0.0080   0.0000  (Å; length 6.331)
b =   0.0497   6.9621  -0.0102  (Å; length 6.962)
c =   0.1434   3.4217   8.5604  (Å; length 9.220)
element  fractional position   moment (μB)
Cr       0.0589 0.1988 0.3491  +2.34
Cr       0.9377 0.2845 0.6771  +0.90
Cr       0.0628 0.7163 0.3224  +0.90
Cr       0.9415 0.8019 0.6505  +2.34
Er       0.2667 0.1457 0.9757  +2.96
Er       0.7496 0.3662 0.0296  +2.97
Er       0.2508 0.6345 0.9699  +2.97
Er       0.7337 0.8550 0.0238  +2.96
